# Fermi surface and conduction: Hf8GaMo4, polymorph F2

Hf8GaMo4 is treated as an alloy, with no charges.

The Fermi surface of state F2-1, which stands for 100% of the polymorph at 300 K (VASP, r²SCAN without spin polarisation or U; no spin–orbit coupling; BoltzTraP2; directions are Cartesian; ± is the change on a mesh twice as coarse)
| Quantity at 300 K | Value |
| --- | --- |
| Bands that are partly filled | 14 |
| The widest one's width (eV) | 1.19 |
| States per eV and atom | 0.874 ± 0.024 |
| Mean σ/τ (10¹⁹ S/(m s)) | 17.7 ± 2.1 |
| Unscreened plasma energy along (−0.02, 0.00, 1.00) (eV) | 1.2 ± 0.4 |
| Unscreened plasma energy along (1.00, 0.00, 0.02) (eV) | 1.71 ± 0.25 |
| Unscreened plasma energy along (0.00, 1.00, 0.00) (eV) | 4.65 ± 0.17 |
| Root mean square speed (10⁶ m/s) | 0.27 |
| Resistivity times free path, for grains side by side (10⁻¹⁶ Ω m²) | 16.6 ± 1.2 |
| Seebeck coefficient with one time between collisions (μV/K) | −4.5 ± 1.0 |

Conditions
Two bands touch within 0.1 eV of the Fermi level. The Fourier series rounds that crossing, which tends to make the density of states too high and the speeds too low. Spin–orbit coupling, which is strong on Hf, may split bands and reshape the sheets.

Wall time and hardware
VASP, r²SCAN, the density and the bands on the dense mesh, with their sums; 26 atoms; 9415 s on 60 CPUs (Intel Xeon)
